# The study of a defect in HSE06 for F1-1: K2TlAgHg2Sb6O18

Its self-consistent runs, the preliminary ones and those for corrections included. Energies and band edges depend on the program, functional, cutoff and k-points. A gap that is reported also takes in k-points off these meshes. Identical rows are listed once. VASP's pressures are less well converged than its energies
| Program | Functional | Cutoff (eV) | Cell | Å³/atom | k-points | Energy (eV) | Band edges on its mesh (eV) | Pressure (GPa) | Largest force (eV/Å) |
| --- | --- | --- | --- | --- | --- | --- | --- | --- | --- |
| Our DFT code | r2scan+rvv10 | 500 | K4Tl2Ag2Hg4Sb12O36 | 14.101 | 7 | −197997.70129 | 8.9642 10.6594 | −0.635 | 0.0658 |
| Our DFT code | r2scan+rvv10 | 500 | K4Tl2Ag2Hg4Sb12O36 | 14.049 | 7 | −197997.71066 | 9.0199 10.7506 | 0.000 | 0.0044 |
| Our DFT code | r2scan+rvv10 | 500 | K4Tl2Ag2Hg4Sb12O36 | 14.049 | 26 | −197997.71024 | 9.0798 10.7506 | 0.001 | 0.0045 |
| Our DFT code | r2scan (the frozen core as stored) | 500 | K4Tl2Ag2Hg4Sb12O36 | 14.049 | 7 | −198055.77138 | 9.0397 10.7772 | 1.350 | 0.0272 |
| Our DFT code | r2scan (the frozen core as stored) | 500 | K4Tl2Ag2Hg4Sb12O36 | 14.049 | 26 | −198055.77099 | 9.0992 10.7772 | 1.350 | 0.0273 |
| Our DFT code | r2scan (the frozen core as stored) | 500 | K4Tl2Ag2Hg4Sb12O36 | 14.049 | 26 | −198055.77099 | 9.0992 10.7772 |  |  |
| Our DFT code | hse06 (the frozen core as stored) | 500 | K4Tl2Ag2Hg4Sb12O36 | 14.049 | 4 | −197772.72573 | 8.5864 10.9484 |  |  |
| Our DFT code | r2scan (the frozen core as stored) | 500 | K4Tl2Ag2Hg4Sb12O36 | 14.049 | 19 | −198055.77095 | 9.0986 10.7772 | 1.350 | 0.0274 |
| VASP | r2scan | 420 | K4Tl2Ag2Hg4Sb12O36 | 14.049 | 19 | −980.66379 |  | −0.263 | 0.1086 |
| VASP | r2scan+rvv10 | 420 | K4Tl2Ag2Hg4Sb12O36 | 14.049 | 19 | −969.27719 |  | −1.360 | 0.1038 |
| Our DFT code | r2scan | 500 | K4Tl2Ag2Hg4Sb12O36 | 14.049 | 7 | −198055.85113 | 9.0410 10.7790 | 1.346 | 0.0274 |
| Our DFT code | r2scan | 500 | K4Tl2Ag2Hg4Sb12O36 | 14.049 | 26 | −198055.85074 | 9.1006 10.7790 | 1.346 | 0.0275 |
| Our DFT code | r2scan | 500 | K4Tl2Ag2Hg4Sb12O36 | 14.049 | 7 | −198055.85113 | 9.0410 10.7790 |  |  |
| Our DFT code | r2scan | 500 | K4Tl2Ag2Hg4Sb12O36 | 14.049 | 19 | −198055.85071 | 9.1000 10.7790 |  |  |

Its other runs
| Program | Run | Functional | Cutoff or basis | Atoms | k-mesh | Charge | Energy (eV) | Levels round the gap (eV) |
| --- | --- | --- | --- | --- | --- | --- | --- | --- |
| VASP | supercell | pbesol | 300 eV | 120 | one point |  | −676.84009 | 4.038 4.044 5.665 5.890 |
| VASP | supercell | pbesol | 300 eV | 119 | one point |  | −675.27264 | 3.836 3.937 4.975 5.656 |
| VASP | supercell | pbesol | 300 eV | 119 | one point |  | −675.28372 | 3.649 3.907 4.968 5.664 |
| VASP | supercell | pbesol | 300 eV | 119 | one point |  | −675.27715 | 3.683 3.996 4.861 5.619 |
| VASP | supercell | pbesol | 300 eV | 119 | one point |  | −675.27002 | 3.623 3.907 4.839 5.647 |
| VASP | supercell | pbesol | 300 eV | 119 | one point | +2 | −683.43961 | 3.615 3.663 4.668 5.144 |
| VASP | supercell | pbesol | 300 eV | 119 | one point | +2 | −683.42330 | 3.608 3.627 4.678 4.949 |
| VASP | supercell | pbesol | 300 eV | 119 | one point | -2 | −666.26190 | 3.933 4.580 5.572 5.849 |
| VASP | supercell | pbesol | 300 eV | 119 | one point | -2 | −666.26082 | 3.924 4.581 5.572 5.849 |
| VASP | supercell | pbesol | 300 eV | 119 | one point | -1 | −670.77487 | 3.917 4.332 5.576 5.843; 3.637 3.923 4.521 5.594 |
| VASP | supercell | pbesol | 300 eV | 119 | one point | -1 | −670.77697 | 3.915 4.302 5.573 5.852; 3.637 3.921 4.492 5.591 |
| VASP | supercell | pbesol | 300 eV | 119 | one point | -1 | −670.77519 | 3.916 4.329 5.575 5.844; 3.643 3.923 4.519 5.593 |
| VASP | supercell | pbesol | 300 eV | 119 | one point | +1 | −679.23339 | 3.629 3.897 5.036 5.645; 3.592 3.639 4.031 5.042 |
| VASP | supercell | pbesol | 300 eV | 119 | one point | +1 | −679.23385 | 3.642 3.911 5.113 5.637; 3.615 3.652 4.048 5.119 |
| VASP | supercell | pbesol | 300 eV | 119 | one point | +1 | −679.23321 | 3.639 3.896 5.051 5.651; 3.595 3.649 4.030 5.057 |
| VASP | supercell | r2scan+rvv10 | 420 eV | 120 | one point |  | −1938.68350 | 3.739 3.747 5.845 5.899 |
| VASP | supercell | r2scan+rvv10 | 420 eV | 119 | one point |  | −1888.37967 | 3.291 3.615 4.893 5.753 |
| VASP | supercell | r2scan+rvv10 | 420 eV | 119 | one point | +2 | −1896.08416 | 3.262 3.287 4.557 5.094 |
| VASP | supercell | r2scan+rvv10 | 420 eV | 119 | one point | -2 | −1879.72579 | 3.619 4.370 5.722 5.864 |
| VASP | supercell | r2scan+rvv10 | 420 eV | 119 | one point | -1 | −1884.09207 | 3.621 3.985 5.731 5.873; 3.307 3.628 4.389 5.748 |
| VASP | supercell | pbesol | 300 eV | 120 | one point |  | −676.84068 | 4.030 4.039 5.664 5.874 |
| VASP | supercell | hse06 | 420 eV | 119 | one point | +2 | −821.46781 | 2.712 2.833 4.749 5.371 |
| VASP | supercell | hse06 | 420 eV | 120 | one point |  | −814.90416 | 3.287 3.301 6.067 6.202 |
| VASP | supercell | hse06 | 420 eV | 119 | one point |  | −813.83624 | 2.830 3.170 5.143 6.041 |
| VASP | supercell | hse06 | 420 eV | 119 | one point | -1 | −809.47642 | 3.172 3.541 5.966 6.156; 2.851 3.184 4.609 6.001 |
| VASP | supercell | hse06 | 420 eV | 119 | one point | -2 | −805.19482 | 3.162 4.029 5.947 6.138 |
